# Local structure and the atoms' vibrations: Tl4Bi3Sb13, polymorph F3

Tl4Bi3Sb13 is treated as an alloy, with no charges.

Local structure and the atoms' vibrations of polymorph F3: near contacts, from the learned potential's harmonic phonons
Polymorph F3 is an ensemble of orderings, and the values are those of ordering F3-1 (P-1, 40 atoms) alone. It stands for 53% of the weight at 300 K, which is its own and that of any other orderings that weren't calculated and are assigned to it. It is periodic, so disorder among the sites isn't included.
| Pair | Contacts in the primitive cell | Mean length (Å) | Static variance (Å²) | Thermal σ² at 20 K (Å²) | At 300 K | Range of lengths (Å) | Range of σ² at 300 K |
| --- | --- | --- | --- | --- | --- | --- | --- |
| Sb–Sb | 56 | 3.098 | 0.0424 | 0.0027 | 0.0127 | 2.899 to 3.466 | 0.0064 to 0.0232 |
| Tl–Sb | 36 | 3.489 | 0.0528 | 0.0038 | 0.0303 | 3.227 to 3.959 | 0.0218 to 0.0445 |
| Bi–Sb | 26 | 3.204 | 0.0235 | 0.0026 | 0.0142 | 2.987 to 3.449 | 0.0072 to 0.0200 |
| Tl–Tl from 3.16 Å | 12 | 3.219 | 0.0023 | 0.0027 | 0.0185 | 3.156 to 3.302 | 0.0148 to 0.0238 |
| Tl–Tl from 3.60 Å | 2 | 3.598 | 0.0000 | 0.0045 | 0.0429 | 3.598 to 3.598 | 0.0429 to 0.0429 |
| Tl–Bi | 12 | 3.442 | 0.0082 | 0.0033 | 0.0270 | 3.321 to 3.567 | 0.0249 to 0.0301 |
| Bi–Bi | 2 | 3.119 | 0.0000 | 0.0019 | 0.0091 | 3.119 to 3.119 | 0.0091 to 0.0091 |

The atoms' vibrations in ordering F3-1, where β is the reduced partition function ratio for a nominal isotope one unit heavier than the element's mean mass
| Element | Kinetic energy at 300 K (meV) | Mean force constant (N/m) | 1000 ln β per mass unit at 300 K | At 600 K |
| --- | --- | --- | --- | --- |
| Sb | 39.53 | 73 | 0.24 | 0.06 |
| Tl | 39.00 | 36 | 0.04 | 0.01 |
| Bi | 39.14 | 60 | 0.07 | 0.02 |

Limits and warnings
The motion is harmonic, so the peaks are symmetric. These values have no error bar of their own. In a shaken cell the potential's harmonic forces are 0.95 times r²SCAN+rVV10's, and σ² goes as the inverse square root of that ratio when cold and as its inverse when hot.
In ordering F3-1 43% of the rms force at 600 K isn't harmonic, so its values at that temperature and above are rough.
In ordering F3-354 49% of the rms force at 600 K isn't harmonic, so its values at that temperature and above are rough.

Wall time and hardware
The phonons, the pair distributions and the neutron spectra together, in the learned potential, for ordering F3-1 (40 atoms in the cell): 59 s on one H100 and 20 CPU cores, both shared with up to five other calculations.
The phonons, the pair distributions and the neutron spectra together, in the learned potential, for ordering F3-354 (40 atoms in the cell): 21 s on one H100 and 20 CPU cores, both shared with up to five other calculations.
